# Searches of neighbouring compositions: K4TlSb6AuO18

DFT here is VASP in r²SCAN+rVV10. “The potential” is a learned interatomic potential.

K2TlSb4AuO12, as DFT relaxed it:
P1; a 5.362, b 9.286, c 12.965, α 95.1, β 101.9, γ 90.1
K 0.288 0.841 0.540
K 0.739 0.652 0.456
K 0.029 0.117 0.029
K 0.499 0.874 0.972
Tl 0.793 0.328 0.556
Tl 0.242 0.167 0.447
Sb 0.395 0.191 0.761
Sb 0.887 0.029 0.753
Sb 0.638 0.964 0.249
Sb 0.135 0.803 0.244
Sb 0.900 0.700 0.750
Sb 0.392 0.531 0.748
Sb 0.136 0.466 0.248
Sb 0.646 0.296 0.244
Au 0.861 0.582 0.998
Au 0.359 0.417 0.000
O 0.310 0.379 0.841
O 0.742 0.176 0.846
O 0.237 0.063 0.845
O 0.044 0.160 0.670
O 0.460 0.348 0.670
O 0.538 0.047 0.666
O 0.879 0.446 0.336
O 0.882 0.838 0.337
O 0.378 0.948 0.339
O 0.398 0.817 0.159
O 0.283 0.646 0.333
O 0.895 0.929 0.157
O 0.826 0.871 0.841
O 0.251 0.683 0.835
O 0.752 0.562 0.837
O 0.554 0.651 0.660
O 0.950 0.854 0.659
O 0.045 0.550 0.657
O 0.795 0.143 0.336
O 0.384 0.341 0.332
O 0.911 0.314 0.159
O 0.971 0.620 0.157
O 0.483 0.121 0.158
O 0.410 0.436 0.160
K has 5 or 6 O at 2.55–3.09 Å; Tl has 3 O at 2.45–2.56 Å; Sb has 6 O at 1.97–2.05 Å; Au has 2 O at 2.02–2.03 Å.

The relaxation of K2TlSb4AuO12 on the coarser k-mesh, printed by the script:
step   energy/eV  volume/Å³  force/(eV/Å)  pressure/GPa  cycles
   1  -638.54389    622.652        0.3695         2.504      12
   2  -638.55546    635.007        0.3646         1.271      15
   3  -638.64657    629.861        0.0388         0.133      15
   4  -638.64936    629.128        0.0146         0.044      14

VASP's OSZICAR for K2TlSb4AuO12, on the final 5×3×2 k-mesh:
       N       E                     dE             d eps       ncg     rms          rms(c)
DAV:   1    -0.638537676671E+03   -0.63854E+03   -0.81583E+00 13472   0.277E+01    0.524E+00
DAV:   2    -0.638620580543E+03   -0.82904E-01   -0.13622E+00 14552   0.144E+01    0.372E+00
DAV:   3    -0.638630007161E+03   -0.94266E-02   -0.24162E-01 14696   0.666E+00    0.166E+00
DAV:   4    -0.638635263764E+03   -0.52566E-02   -0.63456E-02 14720   0.246E+00    0.461E-01
DAV:   5    -0.638635385476E+03   -0.12171E-03   -0.13889E-02 14720   0.160E+00    0.529E-01
DAV:   6    -0.638635775449E+03   -0.38997E-03   -0.35932E-03 14720   0.560E-01    0.595E-01
DAV:   7    -0.638635577635E+03    0.19781E-03   -0.27994E-03 13136   0.772E-01    0.105E+00
DAV:   8    -0.638635871050E+03   -0.29342E-03   -0.26046E-03 13264   0.922E-01    0.554E-01
DAV:   9    -0.638637279513E+03   -0.14085E-02   -0.35852E-03 14104   0.710E-01    0.931E-01
DAV:  10    -0.638635705331E+03    0.15742E-02   -0.10676E-02 13016   0.151E+00    0.592E-01
DAV:  11    -0.638636541397E+03   -0.83607E-03   -0.35846E-03 14720   0.649E-01    0.917E-01
DAV:  12    -0.638635986113E+03    0.55528E-03   -0.92405E-04 12424   0.449E-01    0.617E-01
DAV:  13    -0.638635826320E+03    0.15979E-03   -0.26209E-04 10256   0.150E-01    0.495E-01
DAV:  14    -0.638635813904E+03    0.12415E-04   -0.44358E-05  7248   0.751E-02    0.433E-01
DAV:  15    -0.638635583853E+03    0.23005E-03   -0.56498E-04 11296   0.277E-01    0.143E-01
DAV:  16    -0.638635592229E+03   -0.83764E-05   -0.14570E-04 10080   0.103E-01    0.121E-01
DAV:  17    -0.638635587930E+03    0.42994E-05   -0.12851E-05  5888   0.465E-02
   1 F= -.63863559E+03 E0= -.63863559E+03  d E =-.162388E-62

The lowest states of the two searches for K3TlSb5AuO15, in the potential:
group  atoms  Å³/atom  meV/atom
P1        50    15.49       0.0
P1        50    15.40       0.7
P1        50    15.47       0.7
P1        50    15.46       1.2
P1        50    15.47       1.3
P1        50    15.40       1.4
P1        50    15.49       1.6
P1        50    15.46       2.0
P1        50    15.51       2.2
P1        50    15.46       2.2
P1        50    15.38       2.4
P1        50    15.45       2.7

The lowest of them:
P1; a 8.848, b 9.273, c 10.092, α 73.1, β 84.1, γ 78.1
K 0.129 0.251 0.088
K 0.850 0.720 0.891
K 0.708 0.148 0.724
K 0.151 0.568 0.174
K 0.496 0.758 0.527
K 0.765 0.474 0.700
Tl 0.547 0.105 0.459
Tl 0.292 0.830 0.252
Sb 0.601 0.363 0.082
Sb 0.989 0.830 0.497
Sb 0.398 0.955 0.890
Sb 0.795 0.431 0.294
Sb 0.191 0.562 0.696
Sb 0.599 0.034 0.081
Sb 0.002 0.159 0.485
Sb 0.395 0.626 0.888
Sb 0.799 0.760 0.293
Sb 0.191 0.226 0.687
Au 0.998 0.990 0.989
Au 0.408 0.445 0.407
O 0.823 0.946 0.128
O 0.770 0.858 0.447
O 0.776 0.246 0.447
O 0.047 0.020 0.364
O 0.552 0.169 0.207
O 0.812 0.344 0.134
O 0.618 0.549 0.929
O 0.570 0.458 0.249
O 0.584 0.854 0.243
O 0.847 0.626 0.168
O 0.347 0.761 0.016
O 0.619 0.934 0.930
O 0.407 0.143 0.738
O 0.378 0.052 0.045
O 0.381 0.439 0.044
O 0.654 0.226 0.958
O 0.138 0.364 0.808
O 0.414 0.533 0.731
O 0.208 0.746 0.542
O 0.173 0.645 0.858
O 0.172 0.038 0.851
O 0.446 0.821 0.765
O 0.936 0.971 0.614
O 0.219 0.129 0.535
O 0.016 0.345 0.328
O 0.974 0.257 0.641
O 0.969 0.645 0.654
O 0.246 0.426 0.563
O 0.739 0.569 0.417
O 0.014 0.730 0.342
K has 5 or 6 O at 2.56–3.11 Å; Tl has 4 or 6 O at 2.44–2.91 Å; Sb has 6 O at 1.95–2.09 Å; Au has 2 O at 2.00–2.02 Å.

The lowest states of the two searches for K3TlSb3AuO10, in the potential:
group  atoms  Å³/atom  meV/atom
P-1       36    14.64       0.0
P-1       36    14.65       1.7
Cm        18    14.49       4.8
P1        36    14.63      15.7
P1        36    14.71      23.8
Cm        18    14.64      25.3
P1        36    16.71      27.1
P1        18    16.70      27.1
P1        18    16.68      27.2
P1        54    16.67      27.9
P1        36    16.77      28.3
P1        54    16.73      29.5

The lowest of them:
P-1; a 6.099, b 6.105, c 14.914, α 79.0, β 84.8, γ 75.4
K 2i 0.472 0.573 0.128
K 2i 0.526 0.929 0.872
K 2i 0.535 0.788 0.627
Tl 2i 0.449 0.320 0.600
Sb 2i 0.976 0.889 0.255
Sb 1a 0.000 0.000 0.000
Sb 2i 0.968 0.388 0.254
Sb 1c 0.000 0.500 0.000
Au 2i 0.008 0.754 0.499
O 2i 0.094 0.915 0.128
O 2i 0.782 0.794 0.023
O 2i 0.753 0.705 0.234
O 2i 0.218 0.706 0.977
O 2i 0.181 0.572 0.279
O 2i 0.840 0.359 0.380
O 2i 0.240 0.798 0.772
O 2i 0.817 0.923 0.721
O 2i 0.154 0.132 0.619
O 2i 0.092 0.419 0.127
K has 5 or 8 O at 2.67–2.79 Å; Tl has 3 O at 2.33–2.66 Å; Sb has 6 O at 1.96–2.05 Å; Au has 2 O at 2.02 Å.

The lowest states of the two searches for K3TlSb7AuO20, in the potential:
group  atoms  Å³/atom  meV/atom
P1        32    13.25       0.0
P1        64    13.45      11.0
P1        64    13.21      12.3
P1        64    13.18      12.7
P1        64    13.14      16.9
P1        64    13.26      20.9
P1        64    15.30      21.1
P1        64    13.26      24.9
P1        32    13.31      25.2
P1        32    13.62      25.7
P1        32    13.62      26.9
P1        64    13.28      27.5

The lowest of them:
P1; a 7.351, b 7.898, c 8.012, α 108.4, β 92.6, γ 104.2
K 0.318 0.837 0.830
K 0.160 0.151 0.156
K 0.989 0.473 0.484
Tl 0.796 0.856 0.333
Sb 0.801 0.829 0.810
Sb 0.508 0.493 0.524
Sb 0.540 0.459 0.040
Sb 0.643 0.154 0.657
Sb 0.153 0.155 0.654
Sb 0.298 0.764 0.323
Sb 0.010 0.540 0.983
Au 0.660 0.155 0.164
O 0.517 0.982 0.425
O 0.398 0.154 0.749
O 0.191 0.796 0.112
O 0.525 0.367 0.260
O 0.787 0.327 0.883
O 0.563 0.626 0.788
O 0.164 0.405 0.827
O 0.506 0.694 0.195
O 0.810 0.611 0.132
O 0.670 0.345 0.558
O 0.038 0.017 0.807
O 0.801 0.954 0.071
O 0.747 0.694 0.536
O 0.638 0.968 0.760
O 0.270 0.295 0.502
O 0.123 0.902 0.457
O 0.891 0.123 0.539
O 0.958 0.665 0.819
O 0.346 0.650 0.499
O 0.124 0.504 0.192
K has 6 or 7 O at 2.49–2.86 Å; Tl has 7 O at 2.12–2.53 Å; Sb has 3 or 6 O at 1.89–2.12 Å; Au has 2 O at 2.07–2.11 Å.

The lowest states of the two searches for K2TlSb4AuO12, in the potential:
group  atoms  Å³/atom  meV/atom
P1        40    15.57       0.0
P21       40    15.62       1.5
P1        40    15.63       1.7
P1        40    15.70       2.6
P1        40    15.66       3.0
P1        40    15.70       3.3
P1        40    15.64       3.6
P1        40    15.69       3.7
P1        60    15.57       4.3
P1        60    15.44       4.4
P1        40    15.65       4.6
P1        60    15.52       4.7

The lowest of them:
P1; a 5.331, b 9.235, c 12.973, α 95.0, β 101.8, γ 90.1
K 0.289 0.843 0.541
K 0.738 0.651 0.455
K 0.028 0.116 0.029
K 0.497 0.875 0.972
Tl 0.793 0.327 0.558
Tl 0.240 0.168 0.444
Sb 0.396 0.192 0.762
Sb 0.888 0.029 0.755
Sb 0.639 0.964 0.248
Sb 0.135 0.803 0.243
Sb 0.900 0.700 0.751
Sb 0.392 0.531 0.750
Sb 0.136 0.466 0.246
Sb 0.646 0.296 0.243
Au 0.862 0.584 0.998
Au 0.360 0.415 0.000
O 0.313 0.379 0.842
O 0.741 0.176 0.847
O 0.237 0.064 0.845
O 0.045 0.161 0.672
O 0.462 0.348 0.673
O 0.539 0.047 0.668
O 0.879 0.446 0.334
O 0.881 0.838 0.335
O 0.377 0.949 0.337
O 0.399 0.818 0.159
O 0.282 0.645 0.331
O 0.895 0.929 0.157
O 0.826 0.870 0.841
O 0.250 0.682 0.835
O 0.750 0.564 0.838
O 0.554 0.651 0.662
O 0.951 0.854 0.661
O 0.045 0.548 0.660
O 0.796 0.143 0.334
O 0.382 0.340 0.329
O 0.909 0.315 0.158
O 0.974 0.620 0.156
O 0.484 0.121 0.158
O 0.409 0.434 0.159
K has 5 O at 2.54–3.07 Å; Tl has 3 O at 2.43–2.55 Å; Sb has 6 O at 1.96–2.03 Å; Au has 2 O at 2.01–2.02 Å.

The lowest states of the two searches for K3TlSb6Au2O18, in the potential:
group  atoms  Å³/atom  meV/atom
P-1       60    15.34       0.0
P1        60    15.45       1.3
P1        30    15.43       2.5
P1        60    15.46       3.2
P1        60    15.46       3.2
P1        60    15.45       3.2
P1        60    15.45       3.4
P1        60    15.46       3.8
P1        60    15.47       4.2
P1        60    15.49       4.6
P1        60    15.49       4.7
P1        60    15.49       5.3

The lowest of them:
P-1; a 8.877, b 9.248, c 11.704, α 96.8, β 100.4, γ 99.8
K 2i 0.085 0.971 0.388
K 2i 0.208 0.668 0.313
K 2i 0.462 0.689 0.069
Tl 2i 0.783 0.704 0.750
Sb 2i 0.747 0.423 0.246
Sb 2i 0.913 0.582 0.078
Sb 2i 0.906 0.911 0.084
Sb 2i 0.584 0.589 0.421
Sb 2i 0.258 0.914 0.759
Sb 2i 0.421 0.084 0.584
Au 2i 0.326 0.004 0.167
Au 2i 0.989 0.658 0.516
O 2i 0.701 0.532 0.113
O 2i 0.957 0.471 0.213
O 2i 0.181 0.718 0.645
O 2i 0.982 0.776 0.189
O 2i 0.870 0.417 0.945
O 2i 0.801 0.595 0.384
O 2i 0.877 0.028 0.950
O 2i 0.844 0.724 0.974
O 2i 0.045 0.915 0.789
O 2i 0.510 0.725 0.311
O 2i 0.327 0.771 0.855
O 2i 0.696 0.917 0.113
O 2i 0.215 0.020 0.624
O 2i 0.471 0.968 0.719
O 2i 0.371 0.914 0.453
O 2i 0.371 0.528 0.451
O 2i 0.340 0.216 0.477
O 2i 0.545 0.427 0.288
K has 6 O at 2.58–2.95 Å; Tl has 6 O at 2.57–3.04 Å; Sb has 6 O at 1.94–2.06 Å; Au has 2 O at 2.00–2.01 Å.

The lowest states of the two searches for K3Tl2Sb6AuO18, in the potential:
group  atoms  Å³/atom  meV/atom
P1        60    15.86       0.0
P1        60    15.89       0.3
P1        60    15.88       0.3
P1        60    15.90       0.4
P1        60    15.87       0.7
P1        60    15.88       0.8
P1        60    15.87       0.8
P1        60    15.90       0.9
P1        60    15.90       1.3
P1        60    15.91       1.8
P1        60    15.89       2.0
P1        60    15.90       2.5

The lowest of them:
P1; a 9.205, b 9.217, c 13.316, α 78.5, β 77.5, γ 60.3
K 0.822 0.709 0.269
K 0.728 0.933 0.799
K 0.296 0.516 0.224
K 0.748 0.606 0.697
K 0.613 0.168 0.262
K 0.903 0.311 0.234
Tl 0.066 0.247 0.813
Tl 0.412 0.288 0.688
Tl 0.382 0.592 0.813
Tl 0.100 0.938 0.687
Sb 0.679 0.222 0.006
Sb 0.679 0.554 0.010
Sb 0.797 0.980 0.496
Sb 0.136 0.641 0.490
Sb 0.351 0.882 0.009
Sb 0.346 0.225 0.011
Sb 0.470 0.641 0.484
Sb 0.801 0.311 0.494
Sb 0.012 0.555 0.008
Sb 0.005 0.887 0.011
Sb 0.132 0.312 0.488
Sb 0.465 0.980 0.494
Au 0.078 0.910 0.253
Au 0.401 0.936 0.250
O 0.957 0.773 0.922
O 0.407 0.998 0.096
O 0.690 0.919 0.410
O 0.784 0.003 0.095
O 0.246 0.706 0.572
O 0.915 0.761 0.577
O 0.571 0.772 0.921
O 0.902 0.494 0.921
O 0.024 0.869 0.407
O 0.456 0.285 0.094
O 0.073 0.534 0.404
O 0.853 0.092 0.583
O 0.627 0.441 0.919
O 0.065 0.669 0.097
O 0.356 0.583 0.401
O 0.454 0.666 0.094
O 0.911 0.371 0.578
O 0.574 0.426 0.576
O 0.237 0.442 0.922
O 0.566 0.163 0.923
O 0.695 0.527 0.403
O 0.120 0.951 0.098
O 0.744 0.196 0.410
O 0.518 0.759 0.571
O 0.290 0.105 0.930
O 0.731 0.335 0.094
O 0.023 0.247 0.407
O 0.124 0.337 0.094
O 0.576 0.033 0.585
O 0.240 0.092 0.577
O 0.905 0.106 0.924
O 0.230 0.831 0.928
O 0.360 0.199 0.408
O 0.792 0.608 0.096
O 0.410 0.869 0.402
O 0.190 0.424 0.575
K has 3 to 6 O at 2.52–3.12 Å; Tl has 3 O at 2.44–2.57 Å; Sb has 6 O at 1.95–2.05 Å; Au has 2 O at 2.00–2.01 Å.
